# A search for the easiest hydrolysis for F1-1: K2Rb2AgHgAs6S18

Its self-consistent runs, the preliminary ones and those for corrections included. Energies and band edges depend on the cutoff and k-points, and different programs and functionals share no zero
| Program | Functional | Cutoff (eV) | Cell | Å³/atom | k-points | Energy (eV) | Pressure (GPa) | Largest force (eV/Å) |
| --- | --- | --- | --- | --- | --- | --- | --- | --- |
| VASP | r2scan+rvv10 (spin) | 500 | As8S12 | 26.136 | 6 | −211.59568 |  | 0.0709 |
| VASP | r2scan+rvv10 | 600 | As8S12 | 23.637 | 4 | −211.76065 | 0.006 | 0.0244 |
| VASP | r2scan+rvv10 | 600 | As8S12 | 23.519 | 5 | −211.80854 | −0.007 | 0.0066 |
| VASP | r2scan+rvv10 | 600 | As8S12 | 23.519 | 20 | −211.80899 | 0.052 | 0.0369 |
| VASP | r2scan+rvv10 (spin) | 500 | Hg3S3 | 25.115 | 7 | −170.94647 |  | 0.0674 |
| VASP | r2scan+rvv10 | 600 | Hg3S3 | 23.962 | 7 | −170.99337 | 0.068 | 0.0018 |
| VASP | r2scan+rvv10 | 600 | Hg3S3 | 23.962 | 28 | −171.01184 | 0.075 | 0.0228 |
| VASP | r2scan+rvv10 (spin) | 500 | Rb2As2S6 | 28.614 | 9 | −113.69301 |  | 0.1272 |
| VASP | r2scan+rvv10 | 600 | Rb2As2S6 | 27.460 | 8 | −113.73956 | 0.012 | 0.0225 |
| VASP | r2scan+rvv10 | 600 | Rb2As2S6 | 27.460 | 26 | −113.73979 | 0.043 | 0.0230 |
| VASP | r2scan+rvv10 (spin) | 500 | K2As2S6 | 27.230 | 9 | −98.10953 |  | 0.1122 |
| VASP | r2scan+rvv10 | 600 | K2As2S6 | 25.953 | 7 | −98.15099 | 0.064 | 0.0194 |
| VASP | r2scan+rvv10 | 600 | K2As2S6 | 25.953 | 30 | −98.16783 | 0.104 | 0.0460 |
| VASP | r2scan+rvv10 (spin) | 500 | Rb8Ag4As12S24 | 28.082 | 3 | −589.86601 |  | 0.1199 |
| VASP | r2scan+rvv10 | 600 | Rb8Ag4As12S24 | 26.304 | 3 | −590.27445 | 0.005 | 0.0141 |
| VASP | r2scan+rvv10 | 600 | Rb8Ag4As12S24 | 26.304 | 8 | −590.27213 | 0.047 | 0.0214 |
| VASP | r2scan+rvv10 | 600 | O1H2 | 650.000 | 1 | −15.06425 | −0.002 | 0.0013 |
| VASP | r2scan+rvv10 | 600 | O1H2 | 650.000 | 1 | −15.06427 | −0.002 | 0.0012 |
| VASP | r2scan+rvv10 | 600 | S1H2 | 650.000 | 1 | −14.82476 | −0.001 | 0.0002 |
| VASP | r2scan+rvv10 (spin) | 500 | K8S4O16 | 15.361 | 6 | −247.31934 |  | 0.0981 |
| VASP | r2scan+rvv10 | 600 | K8S4O16 | 14.867 | 5 | −247.46121 | 0.055 | 0.0065 |
| VASP | r2scan+rvv10 | 600 | K8S4O16 | 14.867 | 16 | −247.46129 | 0.018 | 0.0074 |
| VASP | r2scan+rvv10 (spin) | 500 | Rb4Ag8As12S24 | 25.592 | 3 | −591.51193 |  | 0.1480 |
| VASP | r2scan+rvv10 | 600 | Rb4Ag8As12S24 | 24.247 | 3 | −591.95483 | −0.012 | 0.0077 |
| VASP | r2scan+rvv10 | 600 | Rb4Ag8As12S24 | 24.247 | 9 | −591.95481 | 0.016 | 0.0201 |
